# The study of a defect in HSE06 for F1-1: KRbTa3AuO9

Its self-consistent runs, the preliminary ones and those for corrections included. Energies and band edges depend on the cutoff and k-points, and different programs and functionals share no zero. A gap that is reported also takes in k-points off these meshes
| Program | Functional | Cutoff (eV) | Cell | Å³/atom | k-points | Energy (eV) | Band edges on its mesh (eV) | Pressure (GPa) | Largest force (eV/Å) |
| --- | --- | --- | --- | --- | --- | --- | --- | --- | --- |
| Our DFT code | r2scan+rvv10 | 500 | Rb4K4Au4Ta12O36 | 15.566 | 7 | −211735.22502 | 7.8508 10.2505 | −0.382 | 0.1899 |
| Our DFT code | r2scan+rvv10 | 500 | Rb4K4Au4Ta12O36 | 15.542 | 7 | −211735.23075 | 7.8861 10.2878 | −0.003 | 0.0091 |
| Our DFT code | r2scan+rvv10 | 500 | Rb4K4Au4Ta12O36 | 15.542 | 26 | −211735.23069 | 7.8875 10.2878 | −0.003 | 0.0091 |
| Our DFT code | r2scan (the frozen core as stored) | 500 | Rb4K4Au4Ta12O36 | 15.542 | 7 | −211800.94937 | 7.9120 10.3104 | 1.040 | 0.0772 |
| Our DFT code | r2scan (the frozen core as stored) | 500 | Rb4K4Au4Ta12O36 | 15.542 | 26 | −211800.94931 | 7.9133 10.3104 | 1.040 | 0.0772 |
| Our DFT code | r2scan (the frozen core as stored) | 500 | Rb4K4Au4Ta12O36 | 15.542 | 26 | −211800.94931 | 7.9133 10.3104 |  |  |
| Our DFT code | hse06 (the frozen core as stored) | 500 | Rb4K4Au4Ta12O36 | 15.542 | 6 | −211513.00335 | 7.4632 10.6418 |  |  |
| Our DFT code | r2scan (the frozen core as stored) | 500 | Rb4K4Au4Ta12O36 | 15.542 | 14 | −211800.94933 | 7.9133 10.3349 | 1.040 | 0.0772 |
| VASP | r2scan | 420 | Rb4K4Au4Ta12O36 | 15.542 | 14 | −1237.53432 |  | 0.585 | 0.1667 |
| VASP | r2scan+rvv10 | 420 | Rb4K4Au4Ta12O36 | 15.542 | 14 | −1224.93354 |  | −0.401 | 0.2238 |
| Our DFT code | r2scan | 500 | Rb4K4Au4Ta12O36 | 15.542 | 7 | −211800.83320 | 7.9162 10.3193 | 1.176 | 0.0485 |
| Our DFT code | r2scan | 500 | Rb4K4Au4Ta12O36 | 15.542 | 26 | −211800.83314 | 7.9175 10.3193 | 1.176 | 0.0485 |
| Our DFT code | r2scan | 500 | Rb4K4Au4Ta12O36 | 15.542 | 7 | −211800.83320 | 7.9162 10.3193 |  |  |
| Our DFT code | r2scan | 500 | Rb4K4Au4Ta12O36 | 15.542 | 10 | −211800.83310 | 7.9179 10.3438 |  |  |

Its other runs
| Program | Run | Functional | Cutoff or basis | Atoms | k-mesh | Charge | Energy (eV) | Levels round the gap (eV) |
| --- | --- | --- | --- | --- | --- | --- | --- | --- |
| VASP | supercell | pbesol | 300 eV | 60 | one point |  | −507.08794 | 1.113 1.395 3.477 3.629 |
| VASP | supercell | pbesol | 300 eV | 59 | one point | -1 | −501.97106 | 0.816 0.831 3.283 3.445 |
| VASP | supercell | pbesol | 300 eV | 59 | one point | -1 | −501.38134 | 0.733 1.230 3.253 3.410 |
| VASP | supercell | pbesol | 300 eV | 59 | one point | -1 | −501.59075 | 0.677 1.121 3.282 3.437 |
| VASP | supercell | pbesol | 300 eV | 59 | one point | -1 | −502.27921 | 0.325 1.124 3.348 3.485 |
| VASP | supercell | pbesol | 300 eV | 59 | one point | -1 | −502.27830 | 0.326 1.127 3.345 3.488 |
| VASP | supercell | pbesol | 300 eV | 59 | one point | -1 | −501.38137 | 0.731 1.222 3.251 3.409 |
| VASP | supercell | pbesol | 300 eV | 59 | one point | +1 | −503.70195 | −0.141 −0.065 0.362 3.363 |
| VASP | supercell | pbesol | 300 eV | 59 | one point | +1 | −503.70262 | −0.139 −0.066 0.377 3.367 |
| VASP | supercell | pbesol | 300 eV | 59 | one point | +1 | −500.67404 | 1.448 1.616 3.244 3.381 |
| VASP | supercell | pbesol | 300 eV | 59 | one point |  | −503.25024 | −0.033 0.541 3.356 3.514; −0.025 0.009 0.831 3.366 |
| VASP | supercell | pbesol | 300 eV | 59 | one point |  | −503.25045 | −0.024 0.556 3.364 3.519; −0.016 0.020 0.847 3.375 |
| VASP | supercell | pbesol | 300 eV | 59 | one point |  | −503.24941 | −0.035 0.539 3.354 3.511; −0.028 0.007 0.829 3.365 |
| VASP | supercell | r2scan+rvv10 | 420 eV | 60 | one point |  | −1224.93744 | 0.674 0.972 3.479 3.630 |
| VASP | supercell | r2scan+rvv10 | 420 eV | 59 | one point | -1 | −1173.71518 | −0.123 0.690 3.352 3.488 |
| VASP | supercell | r2scan+rvv10 | 420 eV | 59 | one point | +1 | −1174.39225 | −0.641 −0.554 0.042 3.379 |
| VASP | supercell | r2scan+rvv10 | 420 eV | 59 | one point |  | −1174.35294 | −0.532 0.062 3.359 3.518; −0.510 −0.441 0.622 3.377 |
| VASP | supercell distorted for a carrier | pbesol | 300 eV | 59 | one point | -1 | −501.78096 | 0.783 1.818 3.405 3.537 |
| VASP | supercell distorted for a carrier | pbesol | 300 eV | 59 | one point | -1 | −501.75949 | 0.776 1.832 3.403 3.533 |
| VASP | supercell distorted for a carrier | pbesol | 300 eV | 59 | one point | -1 | −501.80562 | 0.755 1.807 3.401 3.531 |
| VASP | supercell | pbesol | 300 eV | 60 | one point |  | −507.08700 | 1.115 1.398 3.480 3.628 |
| VASP | supercell | hse06 | 420 eV | 59 | one point |  | −582.72455 | −1.234 −0.441 3.691 3.860; −1.263 −0.873 0.900 3.707 |
| VASP | supercell | hse06 | 420 eV | 59 | one point | -1 | −582.15533 | −0.664 0.245 3.674 3.822 |
| VASP | supercell | hse06 | 420 eV | 60 | one point |  | −586.15459 | 0.183 0.526 3.807 3.968 |
